# Carrier masses: Li4Fe2SnBr14, polymorph S20

The nominal charges in Li4Fe2SnBr14 are Li +1, Fe +3, Sn +4 and Br -1.

Band edges (VASP, r²SCAN+U without spin–orbit coupling; interpolated by BoltzTraP2)
| State | Share that it stands for at 300 K | k-points | Valence top (eV) | Conduction bottom (eV) | Gap (eV) | Fit's miss at held-out points (meV) |
| --- | --- | --- | --- | --- | --- | --- |
| S20 | 1.00 | 68 | 0.034 | 1.896 | 1.862 | 3.5 |

Spins
U − J is 2.2 eV on Fe d, as fixed by matching HSE06's moment in this compound. The moments were started opposed, as in the lowest of the calculated orders, and the cell ended with 0.0 μB. That state is kept at every temperature.

Effective masses at 300 K and a net doping of 10¹⁷ per cm³, in mₑ (BoltzTraP2; the conductivity mass is the harmonic mean of three perpendicular axes; k and [u v w], a lattice direction within 8°, refer to the cell that was run, which may be oblique and unlike the conventional one, and directions in round brackets are Cartesian in its frame; ± is the largest change with a tenth of the k-points left out)
| State | Carriers | Edge at k | Valleys there, with spin | Band's width (eV) | Conductivity mass | Lightest | Heaviest | Density-of-states mass |
| --- | --- | --- | --- | --- | --- | --- | --- | --- |
| S20 | holes | (0, 0.5, 0) | 2 | 0.15 | 5.79 | 3.5 along (0.54, 0.66, 0.53) | 9.4 along [−2 1 −2] | 4.5 |
| S20 | electrons | (0.375, 0.25, 0.25), in a valley that is flat to 10 meV as far as (0.5, 0.5, 0) | 4 | 0.04 | 22.9 | 8.0 along [1 0 0] | over 30 along [1 2 1] | 15 |

The undoped crystal, with the gap for atoms at rest as these bands have it
| State | T (K) | Gap (eV) | N_c (per cm³) | N_v (per cm³) | Carriers of each kind (per cm³) |
| --- | --- | --- | --- | --- | --- |
| S20 | 300 | 1.86 | 1.5×10²¹ | 2.4×10²⁰ | 1.3×10⁵ |
| S20 | 600 | 1.86 | 2.7×10²¹ | 8.9×10²⁰ | 2.3×10¹³ |
| S20 | 900 | 1.86 | 3.8×10²¹ | 1.9×10²¹ | 1.6×10¹⁶ |

No mobility from the Boltzmann equation
For holes and electrons: Moments that heat has disordered would scatter the carriers and change their bands, which this calculation leaves out.

The open shells' filling is the one in which this run settled, from one start. If another filling lies lower, the gap could differ, and the masses by far more than their error bars.

Wall time and hardware
VASP, r²SCAN+U, the density and the bands at 68 k-points, with their fit; 42 atoms; 7190 s on 60 CPUs (Intel Xeon)
